# A swap for S1: Ce3Sc5Al8O24

Its self-consistent runs, the preliminary ones and those for corrections included. Energies and band edges depend on the cutoff and k-points, and different programs and functionals share no zero. A gap that is reported also takes in k-points off these meshes
| Program | Functional | Cutoff (eV) | Cell | Å³/atom | k-points | Energy (eV) | Band edges on its mesh (eV) | Pressure (GPa) | Largest force (eV/Å) |
| --- | --- | --- | --- | --- | --- | --- | --- | --- | --- |
| Our DFT code | r2scan+rvv10 (spin) | 500 | Ce3Sc5Al8O24 | 11.964 | 13 | −48500.73927 | 10.6451 11.5510 | 0.004 | 0.1781 |
| Our DFT code | r2scan+rvv10 (spin) | 500 | Ce3Sc5Al8O24 | 11.967 | 26 | −48500.74396 | 10.6531 11.5607 | −0.011 | 0.0094 |
| Our DFT code | r2scan+rvv10 (spin) | 500 | Ce3Sc5Al8O24 | 11.967 | 52 | −48500.74397 | 10.6531 11.5581 | −0.011 | 0.0093 |
| Our DFT code | r2scan+rvv10 (spin) | 500 | Ce3Sc5Al8O24 | 11.967 | 50 | −48500.74397 | 10.6530 11.5590 | −0.011 | 0.0094 |
| Our DFT code | r2scan+rvv10 (spin) | 500 | Ce6Sc10Al16O48 | 11.967 | 10 | −97001.69152 | 10.5214 11.5586 | −0.208 | 0.0223 |
| Our DFT code | r2scan+rvv10 (spin) | 500 | Ce6Sc10Al16O48 | 11.967 | 10 | −97001.69137 | 10.5193 11.5668 | −0.208 | 0.0223 |
| Our DFT code | r2scan+rvv10 (spin) | 500 | Ce6Sc10Al16O48 | 11.967 | 10 | −97001.69134 | 10.5177 11.5706 | −0.208 | 0.0223 |
| Our DFT code | r2scan+rvv10 (spin) | 500 | Ce6Sc10Al16O48 | 11.967 | 10 | −97001.48574 | 10.6534 11.5583 | −0.024 | 0.0130 |
| Our DFT code | r2scan+rvv10 (spin) | 500 | Ce6Sc10Al16O48 | 11.967 | 10 | −97001.48578 | 10.6527 11.5677 | −0.024 | 0.0131 |
| Our DFT code | r2scan+rvv10 (spin) | 500 | Ce6Sc10Al16O48 | 11.967 | 10 | −97001.48571 | 10.6535 11.5635 | −0.024 | 0.0130 |
| Our DFT code | r2scan+rvv10 (spin) | 500 | Sc10Ce6Al16O48 | 11.967 | 10 | −97001.49369 | 10.6253 11.5870 | −0.036 | 0.0152 |
| Our DFT code | r2scan+rvv10 (spin) | 500 | Sc10Ce6Al16O48 | 11.967 | 10 | −97001.49362 | 10.6245 11.5866 | −0.036 | 0.0152 |
| Our DFT code | r2scan+rvv10 (spin) | 500 | Sc10Ce6Al16O48 | 11.967 | 10 | −97001.49362 | 10.6245 11.5868 | −0.036 | 0.0147 |
| Our DFT code | r2scan+rvv10 (spin) | 500 | Sc10Ce6Al16O48 | 11.967 | 10 | −97001.49367 | 10.6254 11.5828 | −0.036 | 0.0146 |
| Our DFT code | r2scan+rvv10 (spin) | 500 | Ce3Sc5Al8O24 | 11.967 | 50 | −48500.74399 | 10.6529 11.5593 | −0.011 | 0.0093 |
| Our DFT code | r2scan+rvv10 (spin) | 500 | Ce3Sc5Al8O24 | 11.967 | 50 | −48500.74397 | 10.6530 11.5590 |  |  |
| Our DFT code | r2scan+rvv10 (spin) | 500 | Ce3Sc5Al8O24 | 11.967 | 19 | −48500.74392 | 10.6527 11.5575 | −0.011 | 0.0094 |
